# Thermal conductivity of the lattice: SrVPo3, polymorph S11

The nominal charges in SrVPo3 are Sr +2, V +4 and Po -2.

Thermal conductivity of the lattice of polymorph S11, from three-phonon and isotope scattering in PET-MAD (phono3py, relaxation times, with the terms between branches)
| T (K) | Mean over directions (W/(m K)) | Share from coherence between branches |
| --- | --- | --- |
| 100 | 0.403 | 53% |
| 200 | 0.322 | 71% |
| 300 | 0.286 | 78% |
| 600 | 0.241 | 87% |
| 900 | 0.221 | 91% |

At 300 K, in W/(m K)
| Mean | Error bar | Along a | Along b | Along c | Mean with 30 nm grains |
| --- | --- | --- | --- | --- | --- |
| 0.286 | ±0.021 | 0.358 | 0.342 | 0.156 | 0.276 |

Sources of the error bar of S11, added in quadrature
| Source | Arithmetic | Change (W/(m K)) |
| --- | --- | --- |
| Mesh, carried on to an endless one | (0.286 − 0.279)/(∛(72/24) − 1) | 0.016 |
| Range of the constants | 0.292 − 0.279 | 0.013 |

Diffusivity κ/C and effusivity √(κC) of S11, from the mean conductivity and the harmonic heat capacity
| T (K) | κ (W/(m K)) | C (MJ/(m³ K)) | Diffusivity (mm²/s) | Effusivity (W √s/(m² K)) |
| --- | --- | --- | --- | --- |
| 100 | 0.403 | 1.04 | 0.386 | 650 |
| 300 | 0.286 | 1.23 | 0.232 | 590 |
| 600 | 0.241 | 1.26 | 0.191 | 550 |

The modes of S11 at 300 K, with medians weighted by the heat carried as particles
| Median frequency (THz) | Speed (km/s) | Lifetime (ps) | Mean free path (nm) |
| --- | --- | --- | --- |
| 0.8 | 0.93 | 2.2 | 1.7 |

Anharmonicity of S11
| T (K) | Width ÷ frequency, capped at 100%, mean by heat capacity | Heat capacity in overdamped modes | Anharmonic share of the rms force |
| --- | --- | --- | --- |
| 100 | 2.4% | 0.0% | 19% |
| 300 | 7.0% | 0.1% | 30% |
| 600 | 13.6% | 0.8% | 41% |

Limits and warnings
The bar is the mean's alone, and covers the mesh and the range of the third-order constants, but those constants weren't tested against DFT for S11. It doesn't cover the harmonic supercell's size, four-phonon scattering, the shift of frequencies with temperature or defects, which may matter more.
This is the lattice's part alone. If it is a metal, as in the DFT that relaxed it, the electrons carry heat too and scatter the phonons, and both are left out.
For these phonons DFT's structure of S11 was relaxed afresh in PET-MAD, which changed it by −0.5% in volume and up to 0.82 Å in an atom's place. The phonons are those of the result, which can differ from the search's structure too.
The potential has no spins, so magnetic order, its heat capacity and its coupling to the lattice are left out.
In S11 41% of the rms force at 600 K isn't harmonic, so its values at that temperature and above are rough.
No separate long-range electric term is added to the phonons, so the splitting of longitudinal from transverse optical modes is missing at Γ and rough near it.
The values are for a perfect crystal, and assume that the phase survives at each temperature.

Potential
The potential here is PET-MAD (pet-mad-s v1.6.0), an open one that learned r²SCAN and covers these elements. It has no spin–orbit coupling, and no bar covers that. Po is given a mass of 208.98, and the heat and damage of radioactive decay are left out.

Wall time and hardware
The test of anharmonicity, the third-order constants and phono3py's three runs, in PET-MAD, for S11 (60 atoms in the cell): 4,670 s on 60 CPU cores, of which the potential used 32.




Further known sources of error: the mesh of k-points or wave vectors.